# A pull to the peak of the stress for S46: FrMnCl3

Its self-consistent runs, the preliminary ones and those for corrections included. Energies and band edges depend on the cutoff and k-points, and different programs and functionals share no zero. A gap that is reported also takes in k-points off these meshes
| Program | Functional | Cutoff (eV) | Cell | Å³/atom | k-points | Energy (eV) | Band edges on its mesh (eV) | Pressure (GPa) | Largest force (eV/Å) |
| --- | --- | --- | --- | --- | --- | --- | --- | --- | --- |
| Our DFT code | r2scan+rvv10 (spin) | 500 | Fr4Mn4Cl12 | 28.669 | 10 | −87529.05196 | 4.7713 8.2784 | −0.316 | 0.1495 |
| Our DFT code | r2scan+rvv10 (spin) | 500 | Fr4Mn4Cl12 | 28.342 | 10 | −87529.09012 | 4.8934 8.3800 | −0.000 | 0.0007 |
| Our DFT code | r2scan+rvv10 (spin) | 500 | Fr4Mn4Cl12 | 28.342 | 38 | −87529.09020 | 4.8963 8.3585 | −0.000 | 0.0007 |
| Our DFT code | r2scan+rvv10 (spin) | 500 | Fr4Mn4Cl12 | 28.465 | 19 | −87529.08070 | 4.8415 8.3610 | −0.123 | 0.0014 |
| Our DFT code | r2scan+rvv10 (spin) | 500 | Fr4Mn4Cl12 | 28.751 | 19 | −87529.07675 | 4.7422 8.2621 | −0.303 | 0.0008 |
| Our DFT code | r2scan+rvv10 (spin) | 500 | Fr4Mn4Cl12 | 28.751 | 19 | −87529.07671 | 4.7424 8.2621 | −0.303 | 0.0009 |
| Our DFT code | r2scan+rvv10 (spin) | 500 | Fr4Mn4Cl12 | 28.464 | 19 | −87529.07670 | 4.8566 8.3614 | −0.122 | 0.0006 |
| Our DFT code | r2scan+rvv10 (spin) | 500 | Fr4Mn4Cl12 | 28.464 | 19 | −87529.07838 | 4.8473 8.3611 | −0.121 | 0.0015 |
| Our DFT code | r2scan+rvv10 (spin) | 500 | Fr4Mn4Cl12 | 28.464 | 19 | −87529.07839 | 4.8460 8.3610 | −0.121 | 0.0006 |
| Our DFT code | r2scan+rvv10 (spin) | 500 | Fr4Mn4Cl12 | 28.542 | 19 | −87529.08096 | 4.8126 8.3346 | −0.171 | 0.0020 |
| Our DFT code | r2scan+rvv10 (spin) | 500 | Fr4Mn4Cl12 | 29.132 | 19 | −87528.95033 | 4.5633 8.1838 | −0.634 | 0.0007 |
| Our DFT code | r2scan+rvv10 (spin) | 500 | Fr4Mn4Cl12 | 29.899 | 19 | −87528.56050 | 4.2465 7.9200 | −1.123 | 0.0011 |
| Our DFT code | r2scan+rvv10 (spin) | 500 | Fr4Mn4Cl12 | 30.047 | 19 | −87528.56152 | 4.1950 7.8743 | −1.200 | 0.0006 |
| Our DFT code | r2scan+rvv10 (spin) | 500 | Fr4Mn4Cl12 | 30.948 | 19 | −87527.96047 | 3.8390 7.4577 | −1.652 | 0.0015 |
| Our DFT code | r2scan+rvv10 (spin) | 500 | Fr4Mn4Cl12 | 31.834 | 19 | −87527.17493 | 3.4935 7.0174 | −2.030 | 0.0015 |
| Our DFT code | r2scan+rvv10 (spin) | 500 | Fr4Mn4Cl12 | 31.998 | 19 | −87527.17635 | 3.4422 6.9732 | −2.092 | 0.0003 |
| Our DFT code | r2scan+rvv10 (spin) | 500 | Fr4Mn4Cl12 | 33.045 | 19 | −87526.23157 | 3.0679 6.4932 | −2.463 | 0.0015 |
| Our DFT code | r2scan+rvv10 (spin) | 500 | Fr4Mn4Cl12 | 34.088 | 19 | −87525.14580 | 2.7227 6.0283 | −2.774 | 0.0013 |
| Our DFT code | r2scan+rvv10 (spin) | 500 | Fr4Mn4Cl12 | 35.127 | 19 | −87525.26872 | 3.0630 5.8388 | −1.374 | 0.0045 |
| Our DFT code | r2scan+rvv10 (spin) | 500 | Fr4Mn4Cl12 | 34.643 | 19 | −87525.34875 | 3.1322 5.9587 | −1.226 | 0.0041 |
| Our DFT code | r2scan+rvv10 (spin) | 500 | Fr4Mn4Cl12 | 34.309 | 19 | −87525.36443 | 3.1796 6.0406 | −1.133 | 0.0041 |
| Our DFT code | r2scan+rvv10 (spin) | 500 | Fr4Mn4Cl12 | 34.336 | 19 | −87525.36386 | 3.1788 6.0340 | −1.137 | 0.0067 |
| Our DFT code | r2scan+rvv10 (spin) | 500 | Fr4Mn4Cl12 | 33.566 | 19 | −87525.70516 | 2.8920 6.2588 | −2.622 | 0.0007 |
| Our DFT code | r2scan+rvv10 (spin) | 500 | Fr4Mn4Cl12 | 34.608 | 19 | −87525.50668 | 3.1785 6.0106 | −1.439 | 0.0012 |
| Our DFT code | r2scan+rvv10 (spin) | 500 | Fr4Mn4Cl12 | 34.214 | 19 | −87525.58704 | 3.2237 6.1105 | −1.335 | 0.0019 |
| Our DFT code | r2scan+rvv10 (spin) | 500 | Fr4Mn4Cl12 | 33.897 | 19 | −87525.60831 | 3.2589 6.1887 | −1.269 | 0.0058 |
| Our DFT code | r2scan+rvv10 (spin) | 500 | Fr4Mn4Cl12 | 33.935 | 19 | −87525.60723 | 3.2589 6.1812 | −1.256 | 0.0101 |
| Our DFT code | r2scan+rvv10 (spin) | 500 | Fr4Mn4Cl12 | 33.828 | 19 | −87525.42936 | 2.8099 6.1439 | −2.680 | 0.0104 |
| Our DFT code | r2scan+rvv10 (spin) | 500 | Fr4Mn4Cl12 | 34.348 | 19 | −87524.85440 | 2.6451 5.9157 | −2.827 | 0.0090 |
